# Inelastic neutron scattering: Al5Bi2Cl21, polymorph S530

The nominal charges in Al5Bi2Cl21 are Al +3, Bi +3 and Cl -1.

Inelastic neutron scattering of polymorph S530: peaks of a powder's coherent one-phonon spectrum at 20 K, from the learned potential's phonons, averaged over Q from 2 to 10 1/Å
A peak is a bin, 0.99 meV wide, that stands over three combined standard errors above the dip between it and any higher one. The search starts after the first bin that lies wholly above 0.1 THz, and at most the ten highest are listed. The spectrum is highest at 1.5 meV, with S = 1.4794 ±0.0388, but that bin doesn't pass this test, so the table omits it.
| Energy (meV) | THz | S (fm² per meV and atom) | Standard error of S over ten batches of directions |
| --- | --- | --- | --- |
| 11.3 | 2.74 | 0.3900 | ±0.0039 |
| 15.3 | 3.69 | 0.2802 | ±0.0044 |
| 17.2 | 4.17 | 0.2146 | ±0.0036 |
| 20.2 | 4.88 | 0.1578 | ±0.0021 |
| 22.2 | 5.36 | 0.1766 | ±0.0020 |
| 39.9 | 9.65 | 0.0406 | ±0.0008 |
| 43.8 | 10.60 | 0.0819 | ±0.0007 |
| 47.8 | 11.55 | 0.0195 | ±0.0004 |
| 59.6 | 14.41 | 0.0293 | ±0.0003 |
| 71.4 | 17.27 | 0.0139 | ±0.0003 |

Limits and warnings
The bars cover the sampling alone. Incoherent scattering, absorption, scattering by several phonons and the modes' widths are left out, as is which Q and E an instrument can reach.
With the force constants interpolated between the supercell's own wave vectors, S530 has imaginary modes down to 0.15i THz, which are left out of any sum that meets them. At q = (1/2, 1/2, 1/2) in the conventional cell's reciprocal axes, interpolation gives 0.14i THz, and a supercell that holds that wave vector gives 0.14i THz. So the potential has a weak instability there, and values that hang on the lowest modes are unsure.
In S530 54% of the rms force at 600 K isn't harmonic, so its values at that temperature and above are rough.
No separate long-range electric term is added to the phonons, so the splitting of longitudinal from transverse optical modes is missing at Γ and rough near it.

Wall time and hardware
The phonons, the pair distributions and the neutron spectra together, in the learned potential, for S530 (28 atoms in the cell): 22 s on one H100 and 20 CPU cores, both shared with up to five other calculations.
